# Inelastic neutron scattering: Ga2Sb5F21, polymorph S69

The nominal charges in Ga2Sb5F21 are Ga +3, Sb +3 and F -1.

Inelastic neutron scattering of polymorph S69: peaks of a powder's coherent one-phonon spectrum at 20 K, from the learned potential's phonons, averaged over Q from 2 to 10 1/Å
A peak is a bin, 1.08 meV wide, that stands over three combined standard errors above the dip between it and any higher one. The search starts after the first bin that lies wholly above 0.1 THz, and at most the ten highest are listed.
| Energy (meV) | THz | S (fm² per meV and atom) | Standard error of S over ten batches of directions |
| --- | --- | --- | --- |
| 2.7 | 0.65 | 0.2236 | ±0.0061 |
| 7.0 | 1.69 | 0.2377 | ±0.0027 |
| 19.9 | 4.81 | 0.0755 | ±0.0008 |
| 23.1 | 5.59 | 0.0774 | ±0.0008 |
| 25.3 | 6.11 | 0.0724 | ±0.0012 |
| 43.6 | 10.53 | 0.0215 | ±0.0007 |
| 53.2 | 12.87 | 0.0191 | ±0.0006 |
| 66.1 | 15.99 | 0.0172 | ±0.0004 |
| 71.5 | 17.29 | 0.0182 | ±0.0004 |
| 76.9 | 18.60 | 0.0166 | ±0.0004 |

Limits and warnings
The bars cover the sampling alone. Incoherent scattering, absorption, scattering by several phonons and the modes' widths are left out, as is which Q and E an instrument can reach.
For these phonons DFT's structure of S69 was relaxed afresh in the learned potential, which changed it by 2.2% in volume and up to 0.31 Å in an atom's place. The phonons are those of the result, which can differ from the search's structure too.
With the force constants interpolated between the supercell's own wave vectors, S69 has imaginary modes down to 0.65i THz, which are left out of any sum that meets them. At q = (−1/6, 0, 1/6) in the conventional cell's reciprocal axes, interpolation gives 0.65i THz, and a supercell that holds that wave vector gives 0.42 THz. So that mode is an artefact of the interpolation. False softness tends to overstate the atoms' thermal motion, and makes other values that hang on the lowest modes less sure.
In S69 52% of the rms force at 600 K isn't harmonic, so its values at that temperature and above are rough.
For Sb in S69 42% of the rms force isn't harmonic at 300 K, so that element's motion is rough from there.
No separate long-range electric term is added to the phonons, so the splitting of longitudinal from transverse optical modes is missing at Γ and rough near it.

Wall time and hardware
The phonons, the pair distributions and the neutron spectra together, in the learned potential, for S69 (56 atoms in the cell): 95 s on one H100 and 20 CPU cores, both shared with up to five other calculations.
